# A pull to the peak of the stress for S4: Cs5NaSb2O8

Its self-consistent runs. A gap that is reported also takes in k-points off these meshes
| Program | Functional | Cutoff (eV) | Cell | Å³/atom | k-points | Energy (eV) | Band edges on its mesh (eV) | Pressure (GPa) | Largest force (eV/Å) |
| --- | --- | --- | --- | --- | --- | --- | --- | --- | --- |
| Our DFT code | r2scan+rvv10 | 500 | Cs10Na2Sb4O16 | 22.433 | 8 | −94908.60971 | 4.5794 8.1293 | −0.188 | 0.0008 |
| Our DFT code | r2scan+rvv10 | 500 | Cs10Na2Sb4O16 | 22.682 | 8 | −94908.59402 | 4.4798 8.0006 | −0.533 | 0.0010 |
| Our DFT code | r2scan+rvv10 | 500 | Cs10Na2Sb4O16 | 22.632 | 8 | −94908.59604 | 4.4926 8.0294 | −0.490 | 0.0018 |
| Our DFT code | r2scan+rvv10 | 500 | Cs10Na2Sb4O16 | 22.383 | 8 | −94908.61012 | 4.6010 8.1553 | −0.111 | 0.0003 |
| Our DFT code | r2scan+rvv10 | 500 | Cs10Na2Sb4O16 | 22.506 | 8 | −94908.51076 | 4.5561 8.0882 | −0.155 | 0.0004 |
| Our DFT code | r2scan+rvv10 | 500 | Cs10Na2Sb4O16 | 22.651 | 8 | −94908.51440 | 4.4986 8.0131 | −0.370 | 0.0009 |
| Our DFT code | r2scan+rvv10 | 500 | Cs10Na2Sb4O16 | 22.644 | 8 | −94908.51444 | 4.5013 8.0172 | −0.360 | 0.0004 |
| Our DFT code | r2scan+rvv10 | 500 | Cs10Na2Sb4O16 | 22.960 | 8 | −94908.26531 | 4.3788 7.8571 | −0.546 | 0.0025 |
| Our DFT code | r2scan+rvv10 | 500 | Cs10Na2Sb4O16 | 22.996 | 8 | −94908.26554 | 4.3649 7.8401 | −0.598 | 0.0023 |
| Our DFT code | r2scan+rvv10 | 500 | Cs10Na2Sb4O16 | 23.315 | 8 | −94907.92337 | 4.2415 7.6890 | −0.725 | 0.0008 |
| Our DFT code | r2scan+rvv10 | 500 | Cs10Na2Sb4O16 | 23.332 | 8 | −94907.92347 | 4.2345 7.6809 | −0.749 | 0.0019 |
| Our DFT code | r2scan+rvv10 | 500 | Cs10Na2Sb4O16 | 23.638 | 8 | −94907.52926 | 4.1300 7.5454 | −0.797 | 0.0014 |
| Our DFT code | r2scan+rvv10 | 500 | Cs10Na2Sb4O16 | 23.665 | 8 | −94907.52943 | 4.1180 7.5328 | −0.835 | 0.0007 |
| Our DFT code | r2scan+rvv10 | 500 | Cs10Na2Sb4O16 | 23.969 | 8 | −94907.11383 | 4.0734 7.4026 | −0.835 | 0.0007 |
| Our DFT code | r2scan+rvv10 | 500 | Cs10Na2Sb4O16 | 24.006 | 8 | −94907.11405 | 4.0590 7.3860 | −0.882 | 0.0007 |
| Our DFT code | r2scan+rvv10 | 500 | Cs10Na2Sb4O16 | 24.319 | 8 | −94906.68030 | 4.0216 7.2500 | −0.910 | 0.0010 |
| Our DFT code | r2scan+rvv10 | 500 | Cs10Na2Sb4O16 | 24.350 | 8 | −94906.68047 | 4.0111 7.2363 | −0.948 | 0.0011 |
| Our DFT code | r2scan+rvv10 | 500 | Cs10Na2Sb4O16 | 24.669 | 8 | −94906.21521 | 3.9741 7.0936 | −1.030 | 0.0017 |
| Our DFT code | r2scan+rvv10 | 500 | Cs10Na2Sb4O16 | 24.686 | 8 | −94906.21528 | 3.9689 7.0863 | −1.050 | 0.0009 |
| Our DFT code | r2scan+rvv10 | 500 | Cs10Na2Sb4O16 | 24.997 | 8 | −94905.70541 | 3.9280 6.9422 | −1.162 | 0.0061 |
| Our DFT code | r2scan+rvv10 | 500 | Cs10Na2Sb4O16 | 25.006 | 8 | −94905.70554 | 3.9278 6.9379 | −1.168 | 0.0083 |
| Our DFT code | r2scan+rvv10 | 500 | Cs10Na2Sb4O16 | 25.302 | 8 | −94905.14756 | 3.8823 6.7916 | −1.242 | 0.0090 |
| Our DFT code | r2scan+rvv10 | 500 | Cs10Na2Sb4O16 | 25.368 | 8 | −94905.14816 | 3.8592 6.7651 | −1.299 | 0.0071 |
| Our DFT code | r2scan+rvv10 | 500 | Cs10Na2Sb4O16 | 25.373 | 8 | −94905.14825 | 3.8570 6.7634 | −1.294 | 0.0098 |
| Our DFT code | r2scan+rvv10 | 500 | Cs10Na2Sb4O16 | 25.720 | 8 | −94904.57216 | 3.7790 6.5745 | −1.215 | 0.0028 |
| Our DFT code | r2scan+rvv10 | 500 | Cs10Na2Sb4O16 | 25.933 | 8 | −94904.58252 | 3.7045 6.4861 | −1.255 | 0.0040 |
| Our DFT code | r2scan+rvv10 | 500 | Cs10Na2Sb4O16 | 25.980 | 8 | −94904.58320 | 3.6857 6.4695 | −1.284 | 0.0041 |
| Our DFT code | r2scan+rvv10 | 500 | Cs10Na2Sb4O16 | 25.942 | 8 | −94904.58337 | 3.6979 6.4831 | −1.247 | 0.0091 |
| Our DFT code | r2scan+rvv10 | 500 | Cs10Na2Sb4O16 | 25.192 | 8 | −94905.43213 | 3.8933 6.8507 | −1.251 | 0.0044 |
| Our DFT code | r2scan+rvv10 | 500 | Cs10Na2Sb4O16 | 25.659 | 8 | −94904.86105 | 3.7690 6.6262 | −1.284 | 0.0024 |
| Our DFT code | r2scan+rvv10 | 500 | Cs10Na2Sb4O16 | 25.625 | 8 | −94904.86122 | 3.7806 6.6394 | −1.260 | 0.0079 |
| Our DFT code | r2scan+rvv10 | 500 | Cs10Na2Sb4O16 | 25.283 | 8 | −94905.28983 | 3.8813 6.8068 | −1.299 | 0.0091 |
